# Phonons of Sr2PbO4 in DFT: BaSrHgPbO4

Calculated with VASP (r²SCAN+rVV10) and phonopy.

## The displacements

| Run | Atom | Displacement (Å) | Energy above the undisplaced cell (meV) | Restoring force over displacement (eV/Å²) | Electronic steps |
| --- | --- | --- | --- | --- | --- |
| 1 | O 1 | −0.0101 0.0000 −0.0173 | 1.48 | 7.791 | 9 |
| 2 | O 1 | 0.0101 0.0000 −0.0173 | 1.69 | 7.903 | 9 |
| 3 | O 1 | 0.0000 −0.0164 −0.0114 | 2.32 | 10.609 | 9 |
| 4 | O 25 | −0.0101 0.0000 −0.0173 | 1.40 | 6.492 | 9 |
| 5 | O 25 | 0.0101 0.0000 −0.0173 | 1.46 | 7.027 | 9 |
| 6 | O 25 | 0.0000 −0.0164 −0.0114 | 1.01 | 5.979 | 9 |
| 7 | Sr 49 | −0.0101 0.0000 −0.0173 | 1.91 | 9.443 | 9 |
| 8 | Sr 49 | 0.0101 0.0000 −0.0173 | 1.76 | 9.360 | 9 |
| 9 | Sr 49 | 0.0000 −0.0164 −0.0114 | 1.45 | 7.556 | 9 |
| 10 | Pb 73 | −0.0101 0.0000 −0.0173 | 3.07 | 15.406 | 9 |
| 11 | Pb 73 | 0.0101 0.0000 −0.0173 | 3.07 | 15.406 | 9 |
| 12 | Pb 73 | 0.0000 −0.0164 −0.0114 | 4.55 | 22.835 | 11 |
| 13 | O 1 | 0.0101 0.0000 0.0173 | 1.64 | 7.883 | 9 |
| 14 | O 1 | −0.0101 0.0000 0.0173 | 1.43 | 7.778 | 9 |
| 15 | O 1 | 0.0000 0.0164 0.0114 | 1.98 | 10.919 | 9 |
| 16 | O 25 | 0.0101 0.0000 0.0173 | 1.28 | 6.989 | 9 |
| 17 | O 25 | −0.0101 0.0000 0.0173 | 1.24 | 6.531 | 9 |
| 18 | O 25 | 0.0000 0.0164 0.0114 | 1.35 | 5.839 | 9 |
| 19 | Sr 49 | 0.0101 0.0000 0.0173 | 1.85 | 9.387 | 9 |
| 20 | Sr 49 | −0.0101 0.0000 0.0173 | 2.00 | 9.449 | 9 |
| 21 | Sr 49 | 0.0000 0.0164 0.0114 | 1.54 | 7.477 | 9 |
| 22 | Pb 73 | 0.0101 0.0000 0.0173 | 3.07 | 15.406 | 11 |
| 23 | Pb 73 | −0.0101 0.0000 0.0173 | 3.07 | 15.410 | 9 |
| 24 | Pb 73 | 0.0000 0.0164 0.0114 | 4.56 | 22.842 | 9 |

## The run that the report quotes

```
DAV:   3    -0.160849837815E+04   -0.36903E-01   -0.10575E+00  1488   0.321E+00    0.693E+00
DAV:   4    -0.160844949346E+04    0.48885E-01   -0.15472E-01  1512   0.150E+00    0.192E+00
DAV:   5    -0.160843238953E+04    0.17104E-01   -0.12856E-01  1656   0.104E+00    0.160E+00
DAV:   6    -0.160843269152E+04   -0.30199E-03   -0.94806E-03  1496   0.355E-01    0.168E+00
DAV:   7    -0.160843206381E+04    0.62772E-03   -0.26065E-03  1560   0.194E-01    0.756E-02
DAV:   8    -0.160843208610E+04   -0.22299E-04   -0.29075E-04  1512   0.570E-02    0.102E-01
DAV:   9    -0.160843208635E+04   -0.25009E-06   -0.21284E-05  1096   0.237E-02
   1 F= -.16084321E+04 E0= -.16084321E+04  d E =-.206631E-53
```

```
  FREE ENERGIE OF THE ION-ELECTRON SYSTEM (eV)
  ---------------------------------------------------
  free  energy   TOTEN  =     -1608.43208635 eV

  energy  without entropy=    -1608.43208635  energy(sigma->0) =    -1608.43208635
 POSITION                                       TOTAL-FORCE (eV/Angst)
 -----------------------------------------------------------------------------------
     -2.25791     -6.98876    -17.52341        -0.014608      0.005885      0.004646
     -2.25791     -6.98876    -14.01873        -0.012937      0.007083     -0.002678
     -2.25791     -6.98876    -10.51405        -0.008741      0.012658      0.002767
      3.89761     -6.98876    -17.52341         0.000273      0.001063      0.006206
      3.89761     -6.98876    -14.01873        -0.004888      0.005164     -0.004225
     -2.25791     -6.98876    -21.02810        -0.009215      0.008526      0.002046
      2.25791     -3.08768     -7.00937         0.010013     -0.012558     -0.000829
     -3.89761     -3.08768    -14.01873         0.014227     -0.015887     -0.007086
     -3.89761     -3.08768    -10.51405         0.019222     -0.019638      0.003235
      2.25791     -3.08768    -17.52342         0.010441     -0.008238     -0.000147
      2.25791     -3.08768    -14.01873         0.006444     -0.014016     -0.005611
      2.25791     -3.08768    -10.51405         0.004608     -0.015058      0.001707
     -5.33567     -8.12591    -17.52341         0.041851      0.134624      0.016724
      0.81985     -8.12591    -24.53278        -0.014456     -0.014836     -0.014278
      0.81985     -8.12591    -21.02810        -0.010735     -0.011296     -0.003808
      0.81985     -8.12591    -17.52341        -0.008546     -0.009280      0.001404
      0.81985     -8.12591    -14.01873        -0.007522     -0.008584     -0.004632
      0.81985     -8.12591    -10.51405        -0.008041      0.002186     -0.002283
     -0.81985     -1.95054    -17.52341         0.011115      0.023034      0.000646
     -0.81985     -1.95054    -14.01873         0.011639      0.012413     -0.001768
     -0.81985     -1.95054    -10.51405         0.010517      0.011425      0.004343
     -0.81985     -1.95054     -7.00937         0.008421      0.009735     -0.000858
     -0.81985     -1.95054     -3.50468         0.004744      0.005976     -0.011172
      5.33567     -1.95054    -10.51405         0.055062      0.143365      0.020990
     -1.38562     -9.55776    -15.77107        -0.004513     -0.012270      0.004432
     -1.38562     -9.55776    -12.26639        -0.002165     -0.012624     -0.000524
      4.76990     -9.55776    -19.27576         0.002599      0.009161      0.023986
      4.76990     -9.55776    -15.77107        -0.011025      0.015621      0.026062
     -1.38562     -9.55776    -22.78044         0.002687     -0.013955     -0.004335
     -1.38562     -9.55776    -19.27576         0.001984     -0.011530      0.004777
      1.38562     -0.51869     -5.25702         0.001839      0.015003     -0.014378
     -4.76990     -0.51869    -12.26639        -0.009221      0.043830      0.013004
     -4.76990     -0.51869     -8.76171         0.002058      0.038000      0.014335
      1.38562     -0.51869    -15.77107        -0.002967      0.016388     -0.010443
      1.38562     -0.51869    -12.26639        -0.005358      0.016725     -0.005569
      1.38562     -0.51869     -8.76171         0.001184      0.017431     -0.005077
     -1.69214     -4.51954    -15.77107        -0.000109     -0.015310      0.003532
     -1.69214     -4.51954    -12.26639         0.001331     -0.016307      0.003464
     -1.69214     -4.51954     -8.76171         0.001481     -0.017038      0.009190
      4.46338     -4.51954    -15.77107         0.000382     -0.020274      0.002462
      4.46338     -4.51954    -12.26639        -0.005233     -0.022198      0.001819
     -1.69214     -4.51954    -19.27576        -0.003663     -0.018869      0.009764
     -4.46338     -5.55691    -15.77107        -0.004764      0.006617     -0.008077
     -4.46338     -5.55691    -12.26639         0.001006      0.008712     -0.007460
      1.69214     -5.55691    -19.27576         0.002228      0.011869     -0.000717
      1.69214     -5.55691    -15.77107         0.001961      0.012550     -0.006644
      1.69214     -5.55691    -12.26639         0.000476      0.013549     -0.006508
      1.69214     -5.55691     -8.76171        -0.003107      0.009986     -0.000215
     -0.45891     -6.86014    -15.77107         0.007679     -0.000877     -0.002176
     -0.45891     -6.86014    -12.26639         0.008038     -0.002423     -0.000676
     -0.45891     -6.86014     -8.76171        -0.001583      0.007303     -0.023504
      5.69661     -6.86014    -15.77107        -0.001945      0.034425      0.015808
     -0.45891     -6.86014    -22.78044         0.005895      0.003589      0.001794
     -0.45891     -6.86014    -19.27576         0.007727     -0.000434     -0.003397
      0.45891     -3.21630     -5.25702        -0.007855      0.006011      0.007125
     -5.69661     -3.21630    -12.26639        -0.015468      0.036111      0.020683
      0.45891     -3.21630    -19.27576        -0.015132      0.009892     -0.018085
      0.45891     -3.21630    -15.77107        -0.005521      0.000274      0.004353
      0.45891     -3.21630    -12.26639        -0.005700      0.001883      0.003237
      0.45891     -3.21630     -8.76171        -0.006006      0.002087      0.001764
     -3.53667     -8.25452    -15.77107         0.035926      0.011638      0.016636
     -3.53667     -8.25452    -12.26639         0.011283      0.001704      0.007275
      2.61885     -8.25452    -19.27576         0.008928     -0.002693     -0.001064
      2.61885     -8.25452    -15.77107        -0.007510      0.006066      0.003470
      2.61885     -8.25452    -12.26639         0.001745      0.000593      0.007146
     -3.53667     -8.25452    -19.27576         0.013698     -0.008809     -0.013696
     -2.61885     -1.82192    -15.77107        -0.011830     -0.001974      0.001911
     -2.61885     -1.82192    -12.26639        -0.021140      0.003585     -0.001741
     -2.61885     -1.82192     -8.76171        -0.004736     -0.005120     -0.006229
      3.53667     -1.82192    -15.77107        -0.002250     -0.000663      0.001945
      3.53667     -1.82192    -12.26639         0.021947      0.009123      0.011349
      3.53667     -1.82192     -8.76171         0.000437     -0.011276     -0.019177
      0.00000    -10.06003     -6.99795        -0.118362     -0.430801     -0.180695
      0.00000      0.00000    -17.52342         0.010679     -0.015935      0.051179
      0.00000      0.00000    -14.01873         0.001262     -0.002134      0.007674
      0.00000      0.00000    -10.51405         0.000745     -0.002690     -0.003587
     -0.00000      0.00000     -7.00937         0.001182     -0.002222      0.007613
      0.00000      0.00000     -3.50468         0.010554     -0.015496      0.050873
     -3.07776     -5.03822    -17.52341         0.003583      0.006706     -0.003419
     -3.07776     -5.03822    -14.01873        -0.000615      0.007166      0.006172
     -3.07776     -5.03822    -10.51405        -0.003368      0.006251     -0.002771
      3.07776     -5.03822    -17.52341        -0.003342      0.006362     -0.002878
      3.07776     -5.03822    -14.01873        -0.000502      0.007143      0.006226
      3.07776     -5.03822    -10.51405         0.003580      0.006822     -0.003360
 -----------------------------------------------------------------------------------
    total drift:                               -0.000054      0.000102      0.000153
```

## Frequencies at the wave vectors that the supercell holds, in THz

(−0.333, 0.000, −0.333): 2.11 2.14 2.59 2.75 3.00 3.43 3.66 3.98 4.13 4.22 4.54 4.77 4.86 5.18 5.40 5.56 5.86 5.90 7.35 7.47 7.67 7.79 7.91 8.20 9.42 9.97 10.06 10.15 10.43 10.69 10.84 10.99 11.36 11.49 12.68 12.97 13.32 13.61 14.59 14.86 15.12 15.27

(0.167, 0.500, −0.333): 2.24 2.24 2.61 2.61 2.82 2.82 3.03 3.03 3.66 3.66 3.95 3.95 4.36 4.36 5.43 5.43 5.68 5.68 7.15 7.15 8.05 8.05 8.55 8.55 8.69 8.69 10.43 10.43 10.56 10.56 10.83 10.83 11.14 11.14 12.65 12.65 13.98 13.98 15.34 15.34 15.56 15.56

(0.500, 0.500, 0.000): 2.42 2.42 2.92 2.92 3.60 3.60 3.86 3.86 4.05 4.05 4.77 4.77 5.35 5.35 5.87 5.87 5.92 5.92 7.53 7.53 7.75 7.75 8.46 8.46 9.96 9.96 10.22 10.22 10.38 10.38 11.30 11.30 11.50 11.50 12.48 12.48 13.36 13.36 14.28 14.28 14.87 14.87

Further known sources of error: the electrons' incomplete convergence; the phonons' missing dipole–dipole term.
